# A swap for S2: LuTa3SeBr22

Its self-consistent runs, the preliminary ones and those for corrections included. Energies and band edges depend on the cutoff and k-points, and different programs and functionals share no zero. A gap that is reported also takes in k-points off these meshes
| Program | Functional | Cutoff (eV) | Cell | Å³/atom | k-points | Energy (eV) | Band edges on its mesh (eV) | Pressure (GPa) | Largest force (eV/Å) |
| --- | --- | --- | --- | --- | --- | --- | --- | --- | --- |
| Our DFT code | r2scan+rvv10 | 500 | Lu1Ta3Se1Br22 | 31.279 | 10 | −111482.67643 | 2.6343 4.6983 | −0.110 | 0.0539 |
| Our DFT code | r2scan+rvv10 | 500 | Lu1Ta3Se1Br22 | 30.988 | 10 | −111482.68194 | 2.7395 4.7813 | −0.000 | 0.0013 |
| Our DFT code | r2scan+rvv10 | 500 | Lu1Ta3Se1Br22 | 30.988 | 26 | −111482.68222 | 2.7408 4.7813 | −0.001 | 0.0015 |
| Our DFT code | r2scan+rvv10 | 500 | Ta9Lu3Se3Br66 | 30.988 | 3 | −334446.09627 | 3.4832 4.2023 | 0.015 | 0.0088 |
| Our DFT code | r2scan+rvv10 (spin) | 500 | Ta9Lu3Se3Br66 | 30.988 | 3 | −334446.09627 | 3.4832 4.2023 | 0.015 | 0.0088 |
| Our DFT code | r2scan+rvv10 | 500 | Ta9Lu3Se3Br66 | 30.988 | 3 | −334445.69799 | 3.6072 3.9221 | −0.009 | 0.0083 |
| Our DFT code | r2scan+rvv10 (spin) | 500 | Ta9Lu3Se3Br66 | 30.988 | 3 | −334445.69799 | 3.6071 3.9221 | −0.009 | 0.0084 |
| Our DFT code | r2scan+rvv10 (spin) | 500 | Ta9Lu3Se3Br66 | 30.988 | 3 | −334445.69799 | 3.6072 3.9221 | −0.009 | 0.0084 |
| Our DFT code | r2scan+rvv10 | 500 | Ta9Lu3Se3Br66 | 30.988 | 3 | −334445.69799 | 3.6043 3.9207 | −0.007 | 0.0069 |
| Our DFT code | r2scan+rvv10 (spin) | 500 | Ta9Lu3Se3Br66 | 30.988 | 3 | −334445.69799 | 3.6043 3.9207 | −0.007 | 0.0069 |
| Our DFT code | r2scan+rvv10 | 500 | Lu1Ta3Se1Br22 | 30.988 | 19 | −111482.68224 | 2.7468 4.7813 | −0.001 | 0.0015 |
| Our DFT code | r2scan+rvv10 | 500 | Lu1Ta3Se1Br22 | 30.988 | 10 | −111482.68194 | 2.7395 4.7813 |  |  |
| Our DFT code | r2scan+rvv10 | 500 | Lu1Ta3Se1Br22 | 30.988 | 7 | −111482.68096 | 2.6994 4.7816 | 0.001 | 0.0013 |
| Our DFT code | r2scan+rvv10 | 500 | Ta9Lu3Se3Br66 | 30.988 | 7 | −334446.09736 | 3.4817 4.2018 | 0.014 | 0.0092 |
| Our DFT code | r2scan+rvv10 | 500 | Lu3Ta9Se3Br66 | 30.988 | 3 | −334448.04265 | 2.6974 4.7859 | −0.001 | 0.0154 |
